# A search for the full decomposition for S2: LiAgH2O2

Its self-consistent runs, the preliminary ones and those for corrections included. Energies and band edges depend on the cutoff and k-points, and different programs and functionals share no zero
| Program | Functional | Cutoff (eV) | Cell | Å³/atom | k-points | Energy (eV) | Pressure (GPa) | Largest force (eV/Å) |
| --- | --- | --- | --- | --- | --- | --- | --- | --- |
| VASP | r2scan+rvv10 (spin) | 500 | Ag4O4 | 13.552 | 18 | −99.57934 |  | 0.1103 |
| VASP | r2scan+rvv10 | 600 | Ag4O4 | 13.213 | 18 | −99.66034 | 0.028 | 0.0141 |
| VASP | r2scan+rvv10 | 600 | Ag4O4 | 13.213 | 82 | −99.67556 | 0.003 | 0.0161 |
| VASP | r2scan+rvv10 | 600 | Ag4O4 | 13.213 | 56 | −99.67621 | −0.004 | 0.0181 |
| VASP | r2scan+rvv10 (spin) | 500 | Ag6O2 | 15.246 | 13 | −125.16731 |  | 0.0691 |
| VASP | r2scan+rvv10 | 600 | Ag6O2 | 14.980 | 14 | −125.28953 | 0.043 | 0.0088 |
| VASP | r2scan+rvv10 (spin) | 500 | Ag6O2 | 14.980 | 37 | −125.18265 |  | 0.0226 |
| VASP | r2scan+rvv10 | 500 | Ag6O2 | 14.980 | 37 | −125.18265 |  | 0.0228 |
| VASP | r2scan+rvv10 | 600 | Ag6O2 | 14.980 | 65 | −125.28565 | 0.066 | 0.0145 |
| VASP | r2scan+rvv10 (spin) | 500 | Li8H8O8 | 7.588 | 9 | −145.86341 |  | 0.0946 |
| VASP | r2scan+rvv10 | 600 | Li8H8O8 | 7.556 | 7 | −145.95356 | −0.006 | 0.0033 |
| VASP | r2scan+rvv10 | 600 | Li8H8O8 | 7.556 | 20 | −145.95392 | −0.167 | 0.0033 |
| VASP | r2scan+rvv10 (spin) | 500 | Li2H6O4 | 7.733 | 30 | −68.22255 |  | 0.1504 |
| VASP | r2scan+rvv10 | 600 | Li2H6O4 | 7.329 | 22 | −68.28699 | 0.141 | 0.0327 |
| VASP | r2scan+rvv10 | 600 | Li2H6O4 | 7.329 | 132 | −68.28717 | −0.050 | 0.0341 |
| VASP | r2scan+rvv10 | 600 | O1H2 | 650.000 | 1 | −15.06426 | −0.002 | 0.0012 |
| VASP | r2scan+rvv10 | 600 | O1H2 | 650.000 | 1 | −15.06427 | −0.002 | 0.0012 |
| VASP | r2scan+rvv10 (spin) | 500 | Li12Ag4O12 | 10.499 | 8 | −233.70660 |  | 0.1126 |
| VASP | r2scan+rvv10 | 600 | Li12Ag4O12 | 10.394 | 6 | −233.82391 | −0.001 | 0.0218 |
| VASP | r2scan+rvv10 | 600 | Li12Ag4O12 | 10.394 | 18 | −233.82900 | 0.002 | 0.0232 |
| VASP | r2scan+rvv10 (spin) | 500 | Li4Ag4O4 | 13.233 | 9 | −127.80646 |  | 0.0574 |
| VASP | r2scan+rvv10 | 600 | Li4Ag4O4 | 13.026 | 8 | −127.90028 | 0.040 | 0.0028 |
| VASP | r2scan+rvv10 | 600 | Li4Ag4O4 | 13.026 | 26 | −127.89943 | −0.017 | 0.0029 |
